# Thermal conductivity of the lattice: Li2Cr2AsBr5, polymorph S7

The nominal charges in Li2Cr2AsBr5 are Li +1, Cr +3, As -3 and Br -1.

Thermal conductivity of the lattice of polymorph S7, from three-phonon and isotope scattering in the learned potential (phono3py, relaxation times, with the terms between branches)
| T (K) | Mean over directions (W/(m K)) | Share from coherence between branches |
| --- | --- | --- |
| 100 | 4.25 | 3% |
| 200 | 2.06 | 9% |
| 300 | 1.43 | 15% |
| 600 | 0.833 | 27% |
| 900 | 0.635 | 37% |

At 300 K, in W/(m K)
| Mean | Error bar | Along a | Along b | Along c | Mean with 30 nm grains |
| --- | --- | --- | --- | --- | --- |
| 1.43 | ±0.04 | 0.887 | 3.13 | 0.281 | 1.08 |

Sources of the error bar of S7, added in quadrature
| Source | Arithmetic | Change (W/(m K)) |
| --- | --- | --- |
| Mesh | 1.442 − 1.431 | 0.011 |
| Range of the constants | 1.477 − 1.442 | 0.035 |

Diffusivity κ/C and effusivity √(κC) of S7, from the mean conductivity and the harmonic heat capacity
| T (K) | κ (W/(m K)) | C (MJ/(m³ K)) | Diffusivity (mm²/s) | Effusivity (W √s/(m² K)) |
| --- | --- | --- | --- | --- |
| 100 | 4.25 | 1.18 | 3.61 | 2240 |
| 300 | 1.43 | 1.64 | 0.874 | 1530 |
| 600 | 0.833 | 1.71 | 0.488 | 1190 |

The modes of S7 at 300 K, with medians weighted by the heat carried as particles
| Median frequency (THz) | Speed (km/s) | Lifetime (ps) | Mean free path (nm) |
| --- | --- | --- | --- |
| 1.6 | 1.70 | 5.1 | 9.3 |

Anharmonicity of S7
| T (K) | Width ÷ frequency, capped at 100%, mean by heat capacity | Heat capacity in overdamped modes | Anharmonic share of the rms force |
| --- | --- | --- | --- |
| 100 | 1.4% | 0.0% | 22% |
| 300 | 5.6% | 0.0% | 41% |
| 600 | 11.5% | 0.0% | 54% |

Limits and warnings
The bar is the mean's alone, and covers the mesh and the range of the third-order constants, but those constants weren't tested against DFT for S7. It doesn't cover the harmonic supercell's size, four-phonon scattering, the shift of frequencies with temperature or defects, which may matter more.
The potential has no spins, so magnetic order, its heat capacity and its coupling to the lattice are left out.
In S7 41% of the rms force at 300 K isn't harmonic, so its values at that temperature and above are rough.
No separate long-range electric term is added to the phonons, so the splitting of longitudinal from transverse optical modes is missing at Γ and rough near it.
The values are for a perfect crystal, and assume that the phase survives at each temperature.

Wall time and hardware
The test of anharmonicity, the third-order constants and phono3py's three runs, in the learned potential, for S7 (20 atoms in the cell): 329 s on one H100 and 20 CPU cores, both shared with up to five other calculations.


The mesh misses the longest sound waves, which its part of the bar doesn't cover. In other structures that left the conductivity
  too low as a rule, most of all when cold.



Further known sources of error: the mesh of k-points or wave vectors.